# Excerpts of the DFT runs: Fe3Si4Se12F

Calculated with VASP (r²SCAN+rVV10).

The nominal charges in Fe3Si4Se12F are Fe +3, Si +4, Se -2 and F -1.

VASP's OSZICAR for state S1:
       N       E                     dE             d eps       ncg     rms          rms(c)
DAV:   1     0.244103777130E+04    0.24410E+04   -0.59303E+04 31132   0.197E+03
DAV:   2     0.282131306895E+03   -0.21589E+04   -0.20250E+04 36448   0.794E+02
DAV:   3    -0.209533402123E+03   -0.49166E+03   -0.45185E+03 50444   0.498E+02
DAV:   4    -0.298455353430E+03   -0.88922E+02   -0.84214E+02 50952   0.270E+02
DAV:   5    -0.313755167920E+03   -0.15300E+02   -0.14801E+02 51200   0.112E+02
DAV:   6    -0.316702494931E+03   -0.29473E+01   -0.28580E+01 51200   0.633E+01    0.448E+01
DAV:   7    -0.263522461990E+03    0.53180E+02   -0.12647E+02 45592   0.213E+02    0.233E+01
DAV:   8    -0.265330683193E+03   -0.18082E+01   -0.39566E+01 50176   0.122E+02    0.276E+01
DAV:   9    -0.264112741277E+03    0.12179E+01   -0.23038E+01 48192   0.653E+01    0.169E+01
DAV:  10    -0.263978410664E+03    0.13433E+00   -0.28924E+00 50824   0.371E+01    0.143E+01
DAV:  11    -0.264083472802E+03   -0.10506E+00   -0.19353E+00 48808   0.324E+01    0.115E+01
DAV:  12    -0.264450019699E+03   -0.36655E+00   -0.30986E+00 46396   0.410E+01    0.847E+00
DAV:  13    -0.264297611868E+03    0.15241E+00   -0.21225E+00 49440   0.271E+01    0.369E+00
DAV:  14    -0.264293935257E+03    0.36766E-02   -0.18447E-01 49908   0.922E+00    0.165E+00
DAV:  15    -0.264307700660E+03   -0.13765E-01   -0.74033E-02 50928   0.430E+00    0.117E+00
DAV:  16    -0.264316208031E+03   -0.85074E-02   -0.19807E-02 51164   0.260E+00    0.877E-01
DAV:  17    -0.264329878756E+03   -0.13671E-01   -0.45976E-02 50840   0.331E+00    0.798E-01
DAV:  18    -0.264336719996E+03   -0.68412E-02   -0.24407E-02 51192   0.289E+00    0.615E-01
DAV:  19    -0.264341716136E+03   -0.49961E-02   -0.19013E-02 50944   0.281E+00    0.363E-01
DAV:  20    -0.264343887892E+03   -0.21718E-02   -0.10939E-02 51076   0.180E+00    0.417E-01
DAV:  21    -0.264344489803E+03   -0.60191E-03   -0.29202E-03 51200   0.105E+00    0.337E-01
DAV:  22    -0.264344481340E+03    0.84630E-05   -0.10772E-03 51124   0.859E-01    0.213E-01
DAV:  23    -0.264344565148E+03   -0.83807E-04   -0.57427E-04 49184   0.520E-01    0.816E-02
DAV:  24    -0.264344662541E+03   -0.97394E-04   -0.25702E-04 46800   0.274E-01    0.495E-02
DAV:  25    -0.264344693479E+03   -0.30938E-04   -0.18293E-04 34008   0.258E-01    0.499E-02
DAV:  26    -0.264344704282E+03   -0.10803E-04   -0.11119E-04 36504   0.319E-01    0.321E-02
DAV:  27    -0.264344717106E+03   -0.12824E-04   -0.32277E-05 26504   0.906E-02    0.406E-02
DAV:  28    -0.264344719641E+03   -0.25353E-05   -0.65124E-05 32720   0.192E-01    0.179E-02
DAV:  29    -0.264344718979E+03    0.66229E-06   -0.12775E-05 21552   0.674E-02
   1 F= -.26434472E+03 E0= -.26432803E+03  d E =-.333695E-01  mag=    10.0078

VASP's OUTCAR for state S1, positions and forces, with the atoms in the order F Si Si Si Si Fe Fe Fe Se Se Se Se Se Se Se Se Se Se Se Se:
 POSITION                                       TOTAL-FORCE (eV/Angst)
 -----------------------------------------------------------------------------------
      2.25418      0.38272      4.02237         0.004979     -0.002523      0.001206
      0.48127      2.57685      0.95241        -0.000081     -0.005771     -0.010572
      2.25267      5.66106      5.41982        -0.001309      0.009500     -0.005135
      0.45632      0.34306     20.67147         0.000351      0.006192      0.013034
      2.25425      3.16297     15.77555         0.000507      0.012098     -0.012334
      0.51961     -0.04775      8.47908        -0.006233      0.066727      0.008627
      0.51209      0.36078     14.15869        -0.001735     -0.031426     -0.032133
      2.26658      0.00619     10.79616         0.002555      0.008352     -0.002495
      0.47992      0.33632      0.54556         0.000571      0.001680     -0.002995
      2.26270      4.46364      9.06574         0.001820     -0.041402      0.023420
      0.50383      2.46129     17.09357         0.001254      0.001982      0.001260
      0.50258      4.19525      5.47080         0.000151     -0.002976      0.000992
      2.25898      2.16856     13.71530         0.000141      0.029877      0.007931
      2.26591      1.12266      7.06059        -0.001333      0.005547     -0.017327
      2.20669     -0.36219     19.37267        -0.000616     -0.005476     -0.010783
      0.50992      5.05964     12.18640        -0.000153     -0.018860      0.020174
      2.23116      3.29970      2.23297         0.000056      0.001987      0.005653
      0.51660      1.57303     10.27088        -0.000529     -0.014318     -0.006716
      2.25561      5.43297     15.68700        -0.000155     -0.018684      0.017661
      0.45684      2.58345     21.07446        -0.000239     -0.002508      0.000533
 -----------------------------------------------------------------------------------
    total drift:                                0.019566      0.006103     -0.003913
